# Searches of neighbouring compositions: Sr2CdSi6Pb3O18

DFT here is VASP in r²SCAN+rVV10. “The potential” is a learned interatomic potential.

SrSi2PbO6, as DFT relaxed it:
P-1; a 5.428, b 7.975, c 14.277, α 90.0, β 90.5, γ 108.1
Sr 2i 0.211 0.447 0.880
Sr 2i 0.183 0.424 0.363
Si 2i 0.423 0.771 0.235
Si 2i 0.583 0.213 0.984
Si 2i 0.405 0.809 0.731
Si 2i 0.584 0.213 0.485
Pb 2i 0.946 0.867 0.879
Pb 2i 0.935 0.840 0.374
O 2i 0.499 0.758 0.124
O 2i 0.156 0.707 0.793
O 2i 0.888 0.299 0.002
O 2i 0.585 0.694 0.955
O 2i 0.693 0.253 0.377
O 2i 0.667 0.764 0.752
O 2i 0.550 0.978 0.265
O 1d 0.500 0.000 0.000
O 2i 0.830 0.313 0.549
O 2i 0.575 0.656 0.290
O 2i 0.334 0.278 0.497
O 2i 0.886 0.300 0.753
O 1f 0.500 0.000 0.500
Sr has 7 or 8 O at 2.46–2.96 Å; Si has 4 O at 1.60–1.65 Å; Pb has 4 O at 2.29–2.48 Å.

The relaxation of SrSi2PbO6 on the coarser k-mesh, printed by the script:
step   energy/eV  volume/Å³  force/(eV/Å)  pressure/GPa  cycles
   1  -622.42771    584.245        0.3469         1.215       9
   2  -622.40112    596.005        0.3567        -0.246      10
   3  -622.46357    587.478        0.0295        -0.063      16

VASP's OSZICAR for SrSi2PbO6, on the final 5×3×2 k-mesh:
       N       E                     dE             d eps       ncg     rms          rms(c)
DAV:   1    -0.622548438889E+03   -0.62255E+03   -0.81028E+00  8256   0.158E+01    0.186E+01
DAV:   2    -0.622481791737E+03    0.66647E-01   -0.50877E-01 10240   0.406E+00    0.111E+01
DAV:   3    -0.622482141672E+03   -0.34993E-03   -0.32340E-01 10280   0.228E+00    0.149E+00
DAV:   4    -0.622465153185E+03    0.16988E-01   -0.11707E-01 10720   0.178E+00    0.118E+00
DAV:   5    -0.622464654862E+03    0.49832E-03   -0.51816E-03 10416   0.403E-01    0.154E-01
DAV:   6    -0.622464729122E+03   -0.74259E-04   -0.84286E-04 10784   0.148E-01    0.331E-01
DAV:   7    -0.622464717960E+03    0.11161E-04   -0.87199E-05  7288   0.694E-02
   1 F= -.62246472E+03 E0= -.62246472E+03  d E =-.108661-130

SrCdSi3PbO9, as DFT relaxed it:
P-1; a 5.494, b 8.046, c 10.264, α 100.9, β 104.0, γ 90.4
Sr 2i 0.589 0.943 0.179
Cd 2i 0.214 0.873 0.452
Si 2i 0.958 0.252 0.072
Si 2i 0.972 0.350 0.811
Si 2i 0.795 0.802 0.649
Pb 2i 0.378 0.506 0.664
O 2i 0.702 0.147 0.047
O 2i 0.059 0.237 0.931
O 2i 0.928 0.455 0.123
O 2i 0.326 0.683 0.258
O 2i 0.874 0.723 0.303
O 2i 0.813 0.804 0.813
O 2i 0.564 0.924 0.613
O 2i 0.731 0.608 0.565
O 2i 0.044 0.894 0.631
Sr has 7 O at 2.46–2.88 Å; Cd has 6 O at 2.19–2.51 Å; Si has 4 O at 1.58–1.66 Å; Pb has 4 O at 2.29–2.59 Å.

The relaxation of SrCdSi3PbO9 on the coarser k-mesh, printed by the script:
step   energy/eV  volume/Å³  force/(eV/Å)  pressure/GPa  cycles
   1  -426.31259    435.754        0.3473         1.226      12
   2  -426.30814    427.065        0.3582         2.041      12
   3  -426.36207    432.446        0.0549        -0.075      12
   4  -426.36431    431.684        0.0183        -0.032      13

VASP's OSZICAR for SrCdSi3PbO9, on the final 5×3×3 k-mesh:
       N       E                     dE             d eps       ncg     rms          rms(c)
DAV:   1    -0.426505718523E+03   -0.42651E+03   -0.83563E+00  9836   0.223E+01    0.153E+01
DAV:   2    -0.426391413521E+03    0.11431E+00   -0.82261E-01 11532   0.718E+00    0.102E+01
DAV:   3    -0.426386938931E+03    0.44746E-02   -0.37315E-01 11476   0.503E+00    0.190E+00
DAV:   4    -0.426365973340E+03    0.20966E-01   -0.10882E-01 10492   0.292E+00    0.804E-01
DAV:   5    -0.426368368128E+03   -0.23948E-02   -0.52462E-02 11652   0.993E-01    0.305E-01
DAV:   6    -0.426366696622E+03    0.16715E-02   -0.55305E-03 10804   0.613E-01    0.192E-01
DAV:   7    -0.426366691064E+03    0.55584E-05   -0.30405E-03 11772   0.293E-01    0.956E-02
DAV:   8    -0.426366636318E+03    0.54746E-04   -0.27848E-04 10212   0.118E-01    0.750E-02
DAV:   9    -0.426366603430E+03    0.32889E-04   -0.47811E-04 11340   0.144E-01    0.289E-02
DAV:  10    -0.426366599276E+03    0.41537E-05   -0.55201E-05  7748   0.531E-02
   1 F= -.42636660E+03 E0= -.42636660E+03  d E =-.456493E-83

Sr2Si3PbO9, as DFT relaxed it:
P-1; a 6.924, b 6.978, c 9.753, α 86.3, β 69.6, γ 75.2
Sr 2i 0.747 0.261 0.497
Sr 2i 0.258 0.424 0.843
Si 2i 0.619 0.115 0.212
Si 2i 0.248 0.233 0.483
Si 2i 0.267 0.451 0.211
Pb 2i 0.902 0.093 0.839
O 2i 0.773 0.234 0.241
O 2i 0.232 0.082 0.882
O 2i 0.468 0.261 0.127
O 2i 0.447 0.063 0.369
O 2i 0.337 0.368 0.561
O 2i 0.079 0.117 0.586
O 2i 0.133 0.361 0.368
O 2i 0.876 0.462 0.889
O 2i 0.642 0.376 0.752
Sr has 6 or 8 O at 2.43–2.92 Å; Si has 4 O at 1.60–1.68 Å; Pb has 5 O at 2.36–2.69 Å.

The relaxation of Sr2Si3PbO9 on the coarser k-mesh, printed by the script:
step   energy/eV  volume/Å³  force/(eV/Å)  pressure/GPa  cycles
   1  -435.38709    435.725         0.125        -0.969      12
   2  -435.42279    427.067        0.1263         0.315      12
   3  -435.43752    426.955         0.042        -0.033      11
   4  -435.43808    426.827        0.0065         0.004      16

VASP's OSZICAR for Sr2Si3PbO9, on the final 4×4×3 k-mesh:
       N       E                     dE             d eps       ncg     rms          rms(c)
DAV:   1    -0.435611979086E+03   -0.43561E+03   -0.72152E+00 11600   0.170E+01    0.239E+01
DAV:   2    -0.435512122009E+03    0.99857E-01   -0.10369E+00 11504   0.637E+00    0.151E+01
DAV:   3    -0.435456672863E+03    0.55449E-01   -0.56939E-01 12880   0.627E+00    0.278E+00
DAV:   4    -0.435444326025E+03    0.12347E-01   -0.13487E-01 10984   0.260E+00    0.103E+00
DAV:   5    -0.435443688392E+03    0.63763E-03   -0.43326E-02 13008   0.102E+00    0.393E-01
DAV:   6    -0.435442630409E+03    0.10580E-02   -0.49039E-03 13000   0.543E-01    0.237E-01
DAV:   7    -0.435442555769E+03    0.74640E-04   -0.10445E-03 12280   0.184E-01    0.805E-02
DAV:   8    -0.435442518225E+03    0.37544E-04   -0.22920E-04 11624   0.113E-01    0.652E-02
DAV:   9    -0.435442530595E+03   -0.12371E-04   -0.37082E-05  8192   0.370E-02    0.182E-02
DAV:  10    -0.435442534626E+03   -0.40308E-05   -0.91564E-06  6376   0.290E-02
   1 F= -.43544253E+03 E0= -.43544253E+03  d E =-.477633E-84

SiPbO3, as DFT relaxed it:
P2/c; a 11.148, b 7.000, c 12.902, α 90.0, β 119.7, γ 90.0
Si 4g 0.250 0.818 0.464
Si 4g 0.862 0.594 0.889
Si 4g 0.537 0.876 0.654
Pb 4g 0.803 0.699 0.597
Pb 4g 0.442 0.615 0.350
Pb 4g 0.126 0.932 0.171
O 4g 0.138 0.949 0.355
O 4g 0.287 0.626 0.417
O 4g 0.246 0.576 0.171
O 4g 0.903 0.715 0.803
O 4g 0.387 0.950 0.544
O 4g 0.638 0.056 0.712
O 4g 0.600 0.712 0.607
O 2c 0.000 0.500 0.500
O 2f 0.500 0.227 0.250
O 4g 0.815 0.236 0.450
Si has 4 O at 1.60–1.65 Å; Pb has 3 or 4 O at 2.27–2.55 Å.

The relaxation of SiPbO3 on the coarser k-mesh, printed by the script:
step    energy/eV  volume/Å³  force/(eV/Å)  pressure/GPa  cycles
   1  -1122.54123    907.998        0.1357        -1.479       9
   2  -1122.68598    889.959         0.129        -0.571      11
   3  -1122.73061    875.033         0.034         0.046      11

VASP's OSZICAR for SiPbO3, on the final 4×3×2 k-mesh:
       N       E                     dE             d eps       ncg     rms          rms(c)
DAV:   1    -0.112288076928E+04   -0.11229E+04   -0.10756E+01  9387   0.167E+01    0.680E+00
DAV:   2    -0.112276014643E+04    0.12062E+00   -0.10304E+00 12348   0.501E+00    0.552E+00
DAV:   3    -0.112277071009E+04   -0.10564E-01   -0.55578E-01 12753   0.263E+00    0.137E+00
DAV:   4    -0.112274452333E+04    0.26187E-01   -0.31970E-01 12771   0.251E+00    0.132E+00
DAV:   5    -0.112273555133E+04    0.89720E-02   -0.36412E-02 12384   0.813E-01    0.117E-01
DAV:   6    -0.112273578254E+04   -0.23121E-03   -0.34506E-03 12636   0.256E-01    0.899E-02
DAV:   7    -0.112273577991E+04    0.26252E-05   -0.22667E-04 10566   0.742E-02    0.529E-02
DAV:   8    -0.112273577004E+04    0.98754E-05   -0.47554E-05  6786   0.517E-02
   1 F= -.11227358E+04 E0= -.11227358E+04  d E =-.127501E-30

The lowest states of the two searches for SrCdSi3PbO9, in the potential:
group  atoms  Å³/atom  meV/atom
P-1       30    14.53       0.0
P1        30    14.24       9.8
P1        30    14.60      10.3
P1        30    14.75      12.7
P1        30    14.46      12.9
P1        30    14.02      14.8
P1        15    14.42      25.3
P1        30    14.39      26.3
P1        30    13.98      26.5
P1        30    14.32      26.6
P1        30    13.99      30.0
P1        30    13.98      30.0

The lowest of them:
P-1; a 5.516, b 8.140, c 10.219, α 100.6, β 104.3, γ 91.4
Sr 2i 0.598 0.941 0.179
Cd 2i 0.211 0.874 0.452
Si 2i 0.956 0.255 0.073
Si 2i 0.973 0.352 0.810
Si 2i 0.787 0.806 0.648
Pb 2i 0.387 0.498 0.664
O 2i 0.701 0.148 0.047
O 2i 0.057 0.243 0.933
O 2i 0.932 0.455 0.126
O 2i 0.324 0.686 0.263
O 2i 0.873 0.721 0.301
O 2i 0.817 0.801 0.812
O 2i 0.558 0.926 0.616
O 2i 0.720 0.617 0.560
O 2i 0.032 0.901 0.627
Sr has 7 O at 2.46–2.91 Å; Cd has 6 O at 2.18–2.46 Å; Si has 4 O at 1.57–1.65 Å; Pb has 4 O at 2.24–2.58 Å.

The lowest states of the two searches for SrSi3Pb2O9, in the potential:
group  atoms  Å³/atom  meV/atom
P1        60    14.96       0.0
Cmcm      30    14.87       0.0
P1        60    14.90       0.1
P1        60    14.91       0.1
P1        60    14.92       0.1
P1        60    14.89       0.2
P1        60    14.95       0.2
P1        60    14.90       0.2
P1        60    14.93       0.2
P1        60    14.89       0.2
P1        60    14.91       0.2
P1        60    14.91       0.2

The lowest of them:
P1; a 7.090, b 10.300, c 12.292, α 90.2, β 90.4, γ 90.2
Sr 0.486 0.501 0.502
Sr 0.995 0.503 0.665
Sr 0.004 0.502 0.999
Sr 0.501 0.001 0.834
Si 0.192 0.255 0.452
Si 0.920 0.751 0.157
Si 0.085 0.255 0.827
Si 0.781 0.749 0.541
Si 0.702 0.253 0.707
Si 0.799 0.753 0.791
Si 0.717 0.251 0.958
Si 0.415 0.749 0.672
Si 0.578 0.254 0.342
Si 0.307 0.749 0.047
Si 0.216 0.251 0.201
Si 0.282 0.752 0.298
Pb 0.513 0.003 0.494
Pb 0.991 0.002 0.345
Pb 0.979 0.503 0.345
Pb 0.029 0.003 0.669
Pb 0.997 0.001 0.005
Pb 0.476 0.501 0.834
Pb 0.514 0.999 0.154
Pb 0.518 0.498 0.157
O 0.129 0.118 0.503
O 0.309 0.885 0.678
O 0.309 0.612 0.674
O 0.134 0.391 0.505
O 0.425 0.257 0.444
O 0.074 0.749 0.055
O 0.687 0.118 0.353
O 0.825 0.882 0.481
O 0.831 0.610 0.491
O 0.684 0.390 0.347
O 0.116 0.254 0.324
O 0.050 0.753 0.269
O 0.646 0.114 0.660
O 0.845 0.893 0.840
O 0.865 0.618 0.841
O 0.647 0.389 0.655
O 0.935 0.261 0.724
O 0.879 0.751 0.663
O 0.669 0.112 0.009
O 0.815 0.888 0.146
O 0.811 0.616 0.150
O 0.670 0.385 0.016
O 0.948 0.252 0.936
O 0.551 0.746 0.563
O 0.198 0.123 0.818
O 0.375 0.883 0.996
O 0.358 0.611 0.995
O 0.184 0.395 0.831
O 0.620 0.251 0.835
O 0.565 0.751 0.776
O 0.169 0.112 0.148
O 0.328 0.890 0.351
O 0.326 0.620 0.358
O 0.172 0.383 0.141
O 0.448 0.249 0.230
O 0.382 0.749 0.175
Sr has 8 O at 2.43–2.74 Å; Si has 4 O at 1.58–1.68 Å; Pb has 4 or 6 O at 2.33–2.79 Å.

The lowest states of the two searches for CdSi3Pb2O9, in the potential:
group  atoms  Å³/atom  meV/atom
P21/c     60    14.24       0.0
P1        60    14.68       8.9
P-1       60    14.67       9.3
P1        60    14.89      13.2
P1        60    14.43      16.4
P1        60    14.25      17.0
P1        15    15.01      31.1
P1        30    14.96      34.2
P1        15    15.61      34.5
P21       30    14.59      36.4
P1        15    14.90      36.7
P1        30    14.29      37.1

The lowest of them:
P21/c; a 6.950, b 12.919, c 9.581, α 90.0, β 96.5, γ 90.0
Cd 4e 0.218 0.773 0.005
Si 4e 0.985 0.636 0.218
Si 4e 0.442 0.621 0.251
Si 4e 0.259 0.950 0.264
Pb 4e 0.637 0.829 0.427
Pb 4e 0.812 0.591 0.555
O 4e 0.951 0.728 0.106
O 4e 0.493 0.698 0.129
O 4e 0.165 0.935 0.101
O 4e 0.928 0.835 0.871
O 4e 0.511 0.837 0.909
O 4e 0.296 0.656 0.849
O 4e 0.211 0.600 0.239
O 4e 0.527 0.504 0.236
O 4e 0.869 0.968 0.656
Cd has 6 O at 2.24–2.47 Å; Si has 4 O at 1.59–1.64 Å; Pb has 4 or 5 O at 2.24–2.72 Å.

The lowest states of the two searches for Sr2CdSi3O9, in the potential:
group  atoms  Å³/atom  meV/atom
P-1       30    13.00       0.0
P1        60    13.90       6.2
P1        30    13.88       9.0
P1        30    13.96       9.8
P1        60    13.96      12.6
P1        15    13.66      13.3
P1        15    13.66      13.3
P1        30    13.97      13.4
P1        60    13.95      13.4
P1        15    14.50      13.5
P1        15    13.99      14.7
P1        30    13.87      14.8

The lowest of them:
P-1; a 6.901, b 7.502, c 8.189, α 73.0, β 82.3, γ 74.4
Sr 2i 0.159 0.025 0.172
Sr 2i 0.287 0.165 0.555
Cd 2i 0.140 0.490 0.191
Si 2i 0.399 0.782 0.893
Si 2i 0.198 0.695 0.526
Si 2i 0.677 0.592 0.153
O 2i 0.316 0.588 0.922
O 2i 0.596 0.778 0.766
O 2i 0.469 0.754 0.090
O 2i 0.117 0.676 0.356
O 2i 0.997 0.750 0.647
O 2i 0.331 0.851 0.475
O 2i 0.784 0.035 0.145
O 2i 0.868 0.670 0.062
O 2i 0.674 0.525 0.361
Sr has 7 or 8 O at 2.50–2.81 Å; Cd has 5 O at 2.17–2.38 Å; Si has 4 O at 1.58–1.70 Å.

The lowest states of the two searches for Sr2Si3PbO9, in the potential:
group  atoms  Å³/atom  meV/atom
C2221     30    14.78       0.0
C2221     30    14.78       0.0
Ama2      30    14.79       0.2
Ama2      30    14.79       0.2
C2/m      30    14.77       0.8
C2/m      30    14.77       0.8
P1        30    14.82       2.1
C2        30    14.80       2.6
C2        30    14.80       2.6
C2        30    14.81       2.8
C2        30    14.80       2.8
Cmcm      30    14.83       7.0

The lowest of them:
C2221; a 7.063, b 12.328, c 10.184, α 90.0, β 90.0, γ 90.0
Sr 4b 0.500 0.493 0.250
Sr 4b 0.500 0.167 0.250
Si 8c 0.209 0.124 0.001
Si 4a 0.588 0.000 0.000
Pb 4b 0.500 0.184 0.750
O 8c 0.156 0.173 0.142
O 8c 0.153 0.179 0.866
O 4a 0.119 0.000 0.000
O 8c 0.441 0.107 0.003
O 8c 0.692 0.004 0.138
Sr has 8 O at 2.46–2.70 Å; Si has 4 O at 1.59–1.67 Å; Pb has 6 O at 2.35–2.78 Å.

The lowest states of the two searches for Cd2Si3PbO9, in the potential:
group  atoms  Å³/atom  meV/atom
P-1       30    14.41       0.0
P-1       30    14.21       0.7
P-1       30    14.21       0.7
R-3c      60    13.62       1.8
P1        60    13.76       2.3
R3        60    13.60       3.4
R32       30    13.61       3.8
P1        60    13.58       5.0
P1        30    13.38       6.7
P1        15    14.09       9.3
P-1       30    13.42       9.5
P1        30    14.41      10.0

The lowest of them:
P-1; a 6.483, b 8.435, c 9.098, α 62.6, β 82.8, γ 78.4
Cd 2i 0.292 0.665 0.951
Cd 2i 0.380 0.423 0.348
Si 2i 0.639 0.194 0.710
Si 2i 0.090 0.689 0.616
Si 2i 0.220 0.207 0.168
Pb 2i 0.897 0.774 0.212
O 2i 0.902 0.829 0.653
O 2i 0.846 0.216 0.581
O 2i 0.978 0.517 0.657
O 2i 0.620 0.979 0.807
O 2i 0.708 0.358 0.279
O 2i 0.304 0.732 0.167
O 2i 0.638 0.638 0.879
O 2i 0.051 0.257 0.031
O 2i 0.574 0.690 0.385
Cd has 5 O at 2.18–2.37 Å; Si has 4 O at 1.59–1.65 Å; Pb has 4 O at 2.20–2.60 Å.

The lowest states of the two searches for SrCd2Si3O9, in the potential:
group  atoms  Å³/atom  meV/atom
P1        60    13.06       0.0
P1        60    13.09       0.7
P1        30    14.18       0.8
P1        60    13.15       1.8
P1        60    13.09       1.9
P1        60    13.24       2.6
P1        60    13.41       3.2
P1        30    13.24       4.9
P1        60    13.46       5.2
P1        60    12.88       7.5
P-1       60    13.57       7.7
P1        60    13.56       8.3

The lowest of them:
P1; a 7.780, b 10.216, c 10.803, α 77.4, β 71.0, γ 78.0
Sr 0.011 0.647 0.096
Sr 0.653 0.967 0.135
Sr 0.997 0.356 0.860
Sr 0.687 0.714 0.860
Cd 0.344 0.301 0.159
Cd 0.575 0.653 0.410
Cd 0.221 0.000 0.392
Cd 0.905 0.344 0.417
Cd 0.767 0.014 0.592
Cd 0.443 0.327 0.581
Cd 0.115 0.665 0.617
Cd 0.344 0.001 0.893
Si 0.341 0.782 0.177
Si 0.631 0.184 0.312
Si 0.019 0.163 0.138
Si 0.236 0.539 0.357
Si 0.757 0.436 0.158
Si 0.963 0.802 0.342
Si 0.705 0.481 0.694
Si 0.996 0.898 0.822
Si 0.372 0.866 0.657
Si 0.560 0.233 0.849
Si 0.107 0.134 0.639
Si 0.326 0.500 0.864
O 0.357 0.616 0.215
O 0.597 0.337 0.223
O 0.051 0.651 0.409
O 0.948 0.328 0.109
O 0.453 0.838 0.027
O 0.661 0.203 0.447
O 0.119 0.830 0.194
O 0.406 0.834 0.282
O 0.786 0.788 0.304
O 0.784 0.503 0.272
O 0.369 0.761 0.569
O 0.340 0.520 0.469
O 0.471 0.112 0.311
O 0.823 0.104 0.220
O 0.175 0.410 0.331
O 0.150 0.148 0.228
O 0.760 0.538 0.026
O 0.962 0.906 0.433
O 0.727 0.326 0.783
O 0.982 0.064 0.785
O 0.379 0.345 0.823
O 0.284 0.016 0.589
O 0.676 0.463 0.558
O 0.538 0.178 0.002
O 0.516 0.566 0.782
O 0.870 0.548 0.697
O 0.148 0.566 0.819
O 0.176 0.262 0.658
O 0.103 0.122 0.994
O 0.289 0.489 0.020
O 0.941 0.846 0.712
O 0.219 0.849 0.810
O 0.566 0.121 0.762
O 0.555 0.875 0.688
O 0.995 0.154 0.533
O 0.877 0.843 0.968
Sr has 6 to 8 O at 2.37–2.86 Å; Cd has 4 to 6 O at 2.13–2.53 Å; Si has 4 O at 1.58–1.69 Å.

The lowest states of the two searches for Sr3CdSi6Pb2O18, in the potential:
group  atoms  Å³/atom  meV/atom
P1        60    14.41       0.0
P1        60    14.59       1.6
P1        60    14.59       2.0
P1        60    14.59       2.0
P1        60    14.53       2.3
P1        60    14.45       3.2
P1        60    14.55       4.4
P1        60    14.53       4.7
P1        60    14.55       6.5
P1        60    14.36       7.8
P1        60    14.63       8.8
P1        60    14.68       8.8

The lowest of them:
P1; a 8.956, b 10.655, c 10.695, α 89.1, β 66.5, γ 69.1
Sr 0.426 0.192 0.647
Sr 0.223 0.464 0.013
Sr 0.070 0.866 0.295
Sr 0.913 0.130 0.695
Sr 0.753 0.519 0.959
Sr 0.591 0.811 0.368
Cd 0.053 0.174 0.976
Cd 0.912 0.804 0.998
Si 0.482 0.124 0.916
Si 0.047 0.378 0.592
Si 0.176 0.532 0.741
Si 0.630 0.270 0.053
Si 0.109 0.810 0.652
Si 0.773 0.073 0.224
Si 0.801 0.217 0.434
Si 0.326 0.928 0.705
Si 0.839 0.456 0.246
Si 0.337 0.741 0.948
Si 0.477 0.882 0.104
Si 0.009 0.593 0.377
Pb 0.607 0.509 0.658
Pb 0.742 0.833 0.676
Pb 0.211 0.169 0.299
Pb 0.422 0.481 0.348
O 0.499 0.249 0.991
O 0.170 0.405 0.659
O 0.300 0.205 0.907
O 0.506 0.600 0.883
O 0.012 0.585 0.886
O 0.516 0.933 0.607
O 0.356 0.463 0.758
O 0.180 0.077 0.755
O 0.639 0.064 0.765
O 0.157 0.718 0.026
O 0.183 0.644 0.635
O 0.028 0.485 0.484
O 0.291 0.842 0.597
O 0.968 0.069 0.148
O 0.981 0.885 0.805
O 0.162 0.224 0.515
O 0.683 0.277 0.594
O 0.193 0.613 0.303
O 0.989 0.104 0.412
O 0.846 0.735 0.442
O 0.007 0.866 0.555
O 0.856 0.402 0.708
O 0.833 0.339 0.347
O 0.630 0.168 0.169
O 0.976 0.519 0.261
O 0.352 0.819 0.072
O 0.642 0.570 0.300
O 0.780 0.921 0.225
O 0.369 0.944 0.267
O 0.817 0.242 0.931
O 0.665 0.767 0.070
O 0.535 0.425 0.126
O 0.933 0.394 0.087
O 0.690 0.148 0.387
O 0.483 0.007 0.015
O 0.341 0.839 0.828
Sr has 6 to 9 O at 2.42–2.98 Å; Cd has 5 O at 2.15–2.36 Å; Si has 4 O at 1.58–1.68 Å; Pb has 3 or 4 O at 2.17–2.40 Å.

The lowest states of the two searches for SrCd2Si6Pb3O18, in the potential:
group  atoms  Å³/atom  meV/atom
P-1       60    14.29       0.0
P1        30    14.81       0.8
P1        60    14.30       3.3
P1        60    14.28       4.2
P1        30    14.62       4.5
C2        60    13.84       5.3
P1        60    14.03       5.6
P-1       60    14.07       5.7
P-1       60    13.81       5.7
P1        60    13.87       6.1
P1        60    14.04       6.3
P1        60    14.05       6.8

The lowest of them:
P-1; a 7.243, b 10.431, c 12.341, α 71.4, β 75.9, γ 86.6
Sr 2i 0.242 0.471 0.624
Cd 2i 0.389 0.539 0.877
Cd 2i 0.716 0.410 0.684
Si 2i 0.642 0.703 0.596
Si 2i 0.307 0.232 0.864
Si 2i 0.473 0.802 0.961
Si 2i 0.943 0.216 0.536
Si 2i 0.253 0.797 0.663
Si 2i 0.909 0.330 0.916
Pb 2i 0.974 0.022 0.823
Pb 2i 0.849 0.673 0.842
Pb 2i 0.493 0.040 0.676
O 2i 0.158 0.542 0.039
O 2i 0.254 0.150 0.785
O 2i 0.113 0.272 0.949
O 2i 0.826 0.792 0.507
O 2i 0.420 0.373 0.782
O 2i 0.676 0.620 0.727
O 2i 0.558 0.895 0.830
O 2i 0.885 0.369 0.529
O 2i 0.437 0.145 0.951
O 2i 0.144 0.829 0.557
O 2i 0.864 0.115 0.666
O 2i 0.545 0.647 0.971
O 2i 0.217 0.641 0.744
O 2i 0.941 0.365 0.777
O 2i 0.483 0.821 0.604
O 2i 0.203 0.910 0.728
O 2i 0.578 0.592 0.548
O 2i 0.242 0.797 0.009
Sr has 6 O at 2.42–2.63 Å; Cd has 5 or 6 O at 2.16–2.45 Å; Si has 4 O at 1.59–1.65 Å; Pb has 3 or 4 O at 2.16–2.70 Å.

The lowest states of the two searches for SrCdSi6Pb4O18, in the potential:
group  atoms  Å³/atom  meV/atom
P1        60    14.46       0.0
P1        60    14.58       0.4
P1        60    14.64       0.8
P1        60    14.50       2.3
P1        60    14.42       2.4
P1        60    14.41       2.7
P1        60    14.56       4.3
P1        60    14.58       5.1
P1        60    14.44       5.2
P1        60    14.73       5.8
P1        60    14.67       5.9
P1        60    14.49       6.3

The lowest of them:
P1; a 8.867, b 9.403, c 11.673, α 108.0, β 108.7, γ 91.8
Sr 0.801 0.016 0.124
Sr 0.905 0.633 0.192
Cd 0.158 0.331 0.270
Cd 0.121 0.999 0.405
Si 0.621 0.920 0.798
Si 0.422 0.075 0.205
Si 0.239 0.513 0.616
Si 0.737 0.484 0.388
Si 0.272 0.582 0.138
Si 0.040 0.744 0.537
Si 0.911 0.201 0.947
Si 0.406 0.140 0.703
Si 0.950 0.259 0.454
Si 0.696 0.419 0.851
Si 0.594 0.833 0.288
Si 0.105 0.839 0.076
Pb 0.473 0.688 0.954
Pb 0.547 0.318 0.056
Pb 0.204 0.981 0.845
Pb 0.452 0.702 0.477
Pb 0.801 0.026 0.600
Pb 0.878 0.671 0.749
Pb 0.138 0.364 0.825
Pb 0.515 0.309 0.508
O 0.364 0.216 0.290
O 0.669 0.797 0.688
O 0.701 0.814 0.199
O 0.281 0.175 0.782
O 0.267 0.949 0.101
O 0.757 0.068 0.872
O 0.461 0.980 0.721
O 0.526 0.996 0.306
O 0.526 0.117 0.127
O 0.597 0.859 0.905
O 0.710 0.477 0.243
O 0.340 0.511 0.757
O 0.007 0.889 0.643
O 0.317 0.441 0.037
O 0.321 0.464 0.507
O 0.041 0.879 0.195
O 0.891 0.608 0.483
O 0.434 0.702 0.226
O 0.148 0.664 0.048
O 0.192 0.683 0.624
O 0.070 0.780 0.422
O 0.188 0.539 0.228
O 0.337 0.125 0.555
O 0.948 0.229 0.095
O 0.665 0.536 0.973
O 0.016 0.198 0.338
O 0.052 0.160 0.887
O 0.586 0.512 0.437
O 0.560 0.270 0.777
O 0.073 0.398 0.574
O 0.780 0.322 0.408
O 0.862 0.355 0.914
O 0.713 0.492 0.748
O 0.933 0.116 0.500
O 0.967 0.846 0.950
O 0.674 0.827 0.431
Sr has 6 or 7 O at 2.51–2.99 Å; Cd has 5 O at 2.14–2.55 Å; Si has 4 O at 1.59–1.66 Å; Pb has 3 or 4 O at 2.19–2.68 Å.

The lowest states of the two searches for SrSi2PbO6, in the potential:
group  atoms  Å³/atom  meV/atom
P-1       40    14.61       0.0
P-1       40    14.61       0.0
C2/c      40    14.64       0.5
C2/c      40    14.64       0.5
P-1       40    14.70       0.6
P-1       40    14.70       0.6
Cc        40    14.65       0.8
Cc        40    14.65       0.8
P21/m     60    14.55       3.1
P-1       60    14.61       5.9
P-1       60    14.61       5.9
P1        60    14.62       6.1

The lowest of them:
P-1; a 5.412, b 7.979, c 14.236, α 89.9, β 89.4, γ 71.9
Sr 2i 0.211 0.552 0.120
Sr 2i 0.184 0.575 0.638
Si 2i 0.422 0.228 0.765
Si 2i 0.583 0.788 0.016
Si 2i 0.405 0.191 0.269
Si 2i 0.584 0.788 0.515
Pb 2i 0.943 0.136 0.122
Pb 2i 0.934 0.163 0.626
O 2i 0.499 0.243 0.875
O 2i 0.154 0.292 0.207
O 2i 0.888 0.702 0.998
O 2i 0.585 0.305 0.045
O 2i 0.694 0.750 0.623
O 2i 0.663 0.242 0.247
O 2i 0.543 0.021 0.737
O 1d 0.500 0.000 0.000
O 2i 0.830 0.688 0.451
O 2i 0.577 0.340 0.709
O 2i 0.335 0.722 0.503
O 2i 0.886 0.697 0.247
O 1f 0.500 0.000 0.500
Sr has 7 or 8 O at 2.46–2.96 Å; Si has 4 O at 1.60–1.65 Å; Pb has 4 O at 2.27–2.49 Å.
